# A search under pressure: In4TeCl16

DFT here is VASP in r²SCAN+rVV10.

S17 at 0.5 GPa, as DFT relaxed it:
P-1; a 6.359, b 10.990, c 16.990, α 85.1, β 83.1, γ 89.9
In 2i 0.361 0.559 0.174
In 2i 0.861 0.394 0.173
In 2i 0.642 0.107 0.827
In 2i 0.142 0.939 0.827
Te 2i 0.471 0.182 0.518
Cl 2i 0.155 0.391 0.260
Cl 2i 0.657 0.539 0.260
Cl 2i 0.847 0.962 0.740
Cl 2i 0.653 0.890 0.260
Cl 2i 0.814 0.285 0.739
Cl 2i 0.686 0.352 0.465
Cl 2i 0.799 0.695 0.421
Cl 2i 0.711 0.817 0.591
Cl 2i 0.463 0.262 0.913
Cl 2i 0.960 0.762 0.913
Cl 2i 0.056 0.910 0.089
Cl 2i 0.558 0.065 0.088
Cl 2i 0.685 0.217 0.258
Cl 2i 0.061 0.566 0.089
Cl 2i 0.560 0.412 0.088
Cl 2i 0.247 0.962 0.561
In has 6 Cl at 2.50–2.54 Å; Te has 4 Cl at 2.30–2.70 Å.

VASP's OSZICAR for S17 at 0.5 GPa, and the stress from its OUTCAR, to which the script adds a correction for the finite basis (the Pulay stress):
       N       E                     dE             d eps       ncg     rms          rms(c)
DAV:   1    -0.465283631998E+03   -0.46528E+03   -0.13457E+01  9400   0.225E+01    0.889E+00
DAV:   2    -0.465171628343E+03    0.11200E+00   -0.97359E-01 10368   0.148E+01    0.825E+00
DAV:   3    -0.465151187957E+03    0.20440E-01   -0.20325E-01  9864   0.345E+00    0.434E+00
DAV:   4    -0.465155618962E+03   -0.44310E-02   -0.52389E-02 10376   0.201E+00    0.698E-01
DAV:   5    -0.465156449573E+03   -0.83061E-03   -0.70959E-03 10424   0.763E-01    0.304E-01
DAV:   6    -0.465156559191E+03   -0.10962E-03   -0.11847E-03 10456   0.258E-01    0.213E-01
DAV:   7    -0.465156551739E+03    0.74521E-05   -0.42009E-04  9536   0.167E-01    0.664E-02
DAV:   8    -0.465156539946E+03    0.11793E-04   -0.21209E-05  4560   0.113E-01
   1 F= -.46515654E+03 E0= -.46515654E+03  d E =-.758092E-20
  in kB       4.29247     4.34492     4.42683     0.00756    -0.00086    -0.06207
  external pressure =        4.35 kB  Pullay stress =        0.00 kB

S20 at 0.5 GPa, as DFT relaxed it:
P1; a 6.334, b 10.979, c 17.067, α 95.3, β 97.2, γ 90.1
In 0.696 0.575 0.498
In 0.195 0.407 0.500
In 0.409 0.025 0.153
In 0.909 0.859 0.154
In 0.197 0.073 0.501
In 0.697 0.908 0.502
In 0.408 0.358 0.156
In 0.906 0.526 0.155
Te 0.511 0.636 0.810
Te 0.020 0.294 0.845
Cl 0.401 0.578 0.586
Cl 0.896 0.428 0.583
Cl 0.230 0.180 0.067
Cl 0.730 0.680 0.070
Cl 0.497 0.056 0.416
Cl 0.903 0.077 0.588
Cl 0.702 0.354 0.071
Cl 0.202 0.502 0.068
Cl 0.749 0.798 0.861
Cl 0.222 0.131 0.794
Cl 0.814 0.158 0.906
Cl 0.785 0.490 0.896
Cl 0.589 0.203 0.241
Cl 0.092 0.704 0.240
Cl 0.514 0.730 0.414
Cl 0.996 0.900 0.416
Cl 0.402 0.929 0.589
Cl 0.374 0.254 0.587
Cl 0.998 0.557 0.415
Cl 0.493 0.402 0.414
Cl 0.110 0.032 0.238
Cl 0.609 0.878 0.239
Cl 0.202 0.855 0.067
Cl 0.704 0.004 0.067
Cl 0.015 0.227 0.414
Cl 0.873 0.752 0.588
Cl 0.608 0.532 0.241
Cl 0.107 0.376 0.240
Cl 0.766 0.283 0.735
Cl 0.238 0.440 0.759
Cl 0.266 0.772 0.749
Cl 0.332 0.647 0.920
In has 6 Cl at 2.50–2.53 Å; Te has 4 or 5 Cl at 2.30–2.76 Å.

VASP's OSZICAR for S20 at 0.5 GPa, and the stress from its OUTCAR, to which the script adds a correction for the finite basis (the Pulay stress):
       N       E                     dE             d eps       ncg     rms          rms(c)
DAV:   1    -0.465089416260E+03   -0.46509E+03   -0.79212E+00  8936   0.214E+01    0.578E+00
DAV:   2    -0.465095649728E+03   -0.62335E-02   -0.69653E-01 10360   0.113E+01    0.477E+00
DAV:   3    -0.465091961681E+03    0.36880E-02   -0.14903E-01 10376   0.327E+00    0.312E+00
DAV:   4    -0.465101211986E+03   -0.92503E-02   -0.72644E-02  9288   0.302E+00    0.682E-01
DAV:   5    -0.465098996301E+03    0.22157E-02   -0.22400E-02  9760   0.276E+00    0.577E-01
DAV:   6    -0.465099290338E+03   -0.29404E-03   -0.32917E-03 10312   0.596E-01    0.562E-01
DAV:   7    -0.465099330964E+03   -0.40626E-04   -0.23854E-04  6824   0.201E-01    0.514E-01
DAV:   8    -0.465099492962E+03   -0.16200E-03   -0.24669E-04  6408   0.579E-01    0.209E-01
DAV:   9    -0.465099311039E+03    0.18192E-03   -0.12881E-04  5864   0.364E-01    0.235E-01
DAV:  10    -0.465099229555E+03    0.81484E-04   -0.17958E-04  7176   0.188E-01    0.183E-01
DAV:  11    -0.465099229459E+03    0.95697E-07   -0.31560E-05  4224   0.698E-02
   1 F= -.46509923E+03 E0= -.46509923E+03  d E =-.480033E-12
  in kB       2.79667     2.89405     2.89359     0.00298    -0.00288     0.02263
  external pressure =        2.86 kB  Pullay stress =        0.00 kB

S31 at 0.5 GPa, as DFT relaxed it:
P1; a 6.303, b 11.156, c 16.941, α 90.1, β 100.0, γ 90.0
In 0.527 0.412 0.495
In 0.027 0.580 0.496
In 0.862 0.577 0.144
In 0.362 0.746 0.147
In 0.030 0.912 0.492
In 0.529 0.082 0.492
In 0.862 0.247 0.143
In 0.362 0.077 0.146
Te 0.507 0.731 0.846
Te 0.529 0.099 0.848
Cl 0.397 0.922 0.576
Cl 0.924 0.750 0.581
Cl 0.979 0.412 0.059
Cl 0.469 0.911 0.058
Cl 0.412 0.245 0.579
Cl 0.891 0.425 0.584
Cl 0.494 0.231 0.055
Cl 0.998 0.086 0.060
Cl 0.747 0.569 0.886
Cl 0.785 0.253 0.891
Cl 0.795 0.909 0.903
Cl 0.251 0.920 0.788
Cl 0.742 0.411 0.228
Cl 0.251 0.912 0.232
Cl 0.162 0.070 0.405
Cl 0.664 0.922 0.406
Cl 0.391 0.567 0.583
Cl 0.899 0.073 0.578
Cl 0.159 0.421 0.409
Cl 0.660 0.571 0.410
Cl 0.229 0.587 0.232
Cl 0.729 0.736 0.231
Cl 0.997 0.735 0.060
Cl 0.493 0.590 0.057
Cl 0.141 0.743 0.408
Cl 0.644 0.249 0.408
Cl 0.730 0.089 0.231
Cl 0.229 0.238 0.231
Cl 0.684 0.073 0.735
Cl 0.653 0.750 0.731
Cl 0.266 0.235 0.784
Cl 0.225 0.603 0.784
In has 6 Cl at 2.50–2.55 Å; Te has 4 or 5 Cl at 2.30–2.75 Å.

VASP's OSZICAR for S31 at 0.5 GPa, and the stress from its OUTCAR, to which the script adds a correction for the finite basis (the Pulay stress):
       N       E                     dE             d eps       ncg     rms          rms(c)
DAV:   1    -0.465116618312E+03   -0.46512E+03   -0.81480E+00  8808   0.182E+01    0.546E+00
DAV:   2    -0.465104326975E+03    0.12291E-01   -0.63216E-01 10408   0.733E+00    0.519E+00
DAV:   3    -0.465108375510E+03   -0.40485E-02   -0.10266E-01 10296   0.199E+00    0.414E+00
DAV:   4    -0.465111382500E+03   -0.30070E-02   -0.70759E-02  9824   0.236E+00    0.861E-01
DAV:   5    -0.465111836221E+03   -0.45372E-03   -0.14957E-02  9952   0.172E+00    0.432E-01
DAV:   6    -0.465112057846E+03   -0.22163E-03   -0.21493E-03 10360   0.440E-01    0.411E-01
DAV:   7    -0.465112080744E+03   -0.22898E-04   -0.29729E-04  7992   0.217E-01    0.224E-01
DAV:   8    -0.465112075570E+03    0.51744E-05   -0.36676E-04  8080   0.237E-01    0.127E-01
DAV:   9    -0.465112071205E+03    0.43655E-05   -0.25471E-05  4632   0.565E-02
   1 F= -.46511207E+03 E0= -.46511207E+03  d E =-.179101E-23
  in kB       4.67234     1.60879     4.65510    -0.00110    -0.00831     0.29463
  external pressure =        3.65 kB  Pullay stress =        0.00 kB

TeCl4 at 0.5 GPa, as DFT relaxed it:
C2/c; a 16.539, b 10.266, c 14.769, α 90.0, β 116.8, γ 90.0
Te 8f 0.356 0.523 0.679
Te 8f 0.999 0.730 0.607
Cl 8f 0.500 0.512 0.882
Cl 8f 0.120 0.262 0.557
Cl 8f 0.134 0.748 0.312
Cl 8f 0.748 0.508 0.755
Cl 8f 0.000 0.503 0.624
Cl 8f 0.250 0.483 0.006
Cl 8f 0.863 0.742 0.681
Cl 8f 0.115 0.741 0.558
Te has 3 Cl at 2.34–2.35 Å.

VASP's OSZICAR for TeCl4 at 0.5 GPa, and the stress from its OUTCAR, to which the script adds a correction for the finite basis (the Pulay stress):
       N       E                     dE             d eps       ncg     rms          rms(c)
DAV:   1    -0.418075935678E+03   -0.41808E+03   -0.70748E+00  3852   0.935E+00    0.979E+00
DAV:   2    -0.417016293561E+03    0.10596E+01   -0.23638E+00  3760   0.416E+00    0.165E+01
DAV:   3    -0.417124308098E+03   -0.10801E+00   -0.20900E-01  4072   0.122E+00    0.159E+01
DAV:   4    -0.417138226147E+03   -0.13918E-01   -0.17870E-02  4608   0.287E-01    0.180E+01
DAV:   5    -0.417020101786E+03    0.11812E+00   -0.59860E-01  4136   0.182E+00    0.117E+01
DAV:   6    -0.417027002411E+03   -0.69006E-02   -0.14620E-01  4056   0.750E-01    0.123E+01
DAV:   7    -0.417022520493E+03    0.44819E-02   -0.52068E-03  4624   0.161E-01    0.111E+01
DAV:   8    -0.417026117721E+03   -0.35972E-02   -0.74289E-04  4456   0.724E-02    0.121E+01
DAV:   9    -0.417006399324E+03    0.19718E-01   -0.42532E-02  4640   0.490E-01    0.384E+00
DAV:  10    -0.417006483337E+03   -0.84013E-04   -0.17765E-02  4264   0.277E-01    0.128E+00
DAV:  11    -0.417006547800E+03   -0.64463E-04   -0.73934E-04  4096   0.695E-02    0.179E+00
DAV:  12    -0.417006542182E+03    0.56184E-05   -0.13720E-04  3872   0.331E-02    0.113E+00
DAV:  13    -0.417006567592E+03   -0.25410E-04   -0.66841E-04  4144   0.683E-02    0.183E-01
DAV:  14    -0.417006562096E+03    0.54956E-05   -0.19328E-04  4064   0.335E-02    0.282E-01
DAV:  15    -0.417006549131E+03    0.12966E-04   -0.36353E-05  2624   0.140E-02    0.347E-01
DAV:  16    -0.417006527331E+03    0.21799E-04   -0.51411E-05  3240   0.197E-02    0.508E-02
DAV:  17    -0.417006526426E+03    0.90566E-06   -0.38274E-05  2760   0.145E-02
   1 F= -.41700653E+03 E0= -.41700653E+03  d E =-.100009E-19
  in kB       4.91354     5.01037     4.81861     0.00000     0.00000     0.01589
  external pressure =        4.91 kB  Pullay stress =        0.00 kB

InCl3 at 0.5 GPa, as DFT relaxed it:
C2/m; a 6.370, b 11.017, c 6.185, α 90.0, β 109.8, γ 90.0
In 4g 0.500 0.666 0.000
Cl 8j 0.754 0.827 0.245
Cl 4i 0.232 0.000 0.250
In has 6 Cl at 2.52–2.53 Å.

VASP's OSZICAR for InCl3 at 0.5 GPa, and the stress from its OUTCAR, to which the script adds a correction for the finite basis (the Pulay stress):
       N       E                     dE             d eps       ncg     rms          rms(c)
DAV:   1    -0.904820420350E+02   -0.90482E+02   -0.13409E+00  5528   0.455E+01    0.281E+00
DAV:   2    -0.904431066939E+02    0.38935E-01   -0.19119E-01  6312   0.173E+01    0.128E+00
DAV:   3    -0.904399409783E+02    0.31657E-02   -0.64011E-02  6312   0.845E+00    0.862E-01
DAV:   4    -0.904425490772E+02   -0.26081E-02   -0.22955E-02  5512   0.938E-01    0.853E-01
DAV:   5    -0.904429686532E+02   -0.41958E-03   -0.19145E-03  5512   0.684E-01    0.179E-01
DAV:   6    -0.904425584890E+02    0.41016E-03   -0.70568E-04  5960   0.147E+00    0.740E-02
DAV:   7    -0.904425691830E+02   -0.10694E-04   -0.20048E-04  5320   0.887E-02    0.995E-02
DAV:   8    -0.904425819901E+02   -0.12807E-04   -0.47583E-05  5224   0.160E-01    0.406E-02
DAV:   9    -0.904425781478E+02    0.38423E-05   -0.15056E-06  3120   0.103E-01    0.200E-02
DAV:  10    -0.904425773476E+02    0.80021E-06   -0.12911E-06  2752   0.525E-02
   1 F= -.90442577E+02 E0= -.90442577E+02  d E =-.146361E-20
  in kB       4.91469     4.94652     4.67012    -0.00000    -0.00000    -0.05406
  external pressure =        4.84 kB  Pullay stress =        0.00 kB
